# Thermal expansion and heat capacity: SrCuHg3Au2I12, polymorph S514

The nominal charges in SrCuHg3Au2I12 are Sr +2, Cu +2, Hg +2, Au +1 and I -1.

The phonons here are calculated in the learned interatomic potential that was used for the structure search.

## Polymorph S514

The structure (P1, 19 atoms) was taken from DFT and relaxed again in the learned potential, since phonons need a structure at rest in the forces that are used. Its volume went from 37.541 to 36.517 Å³ per atom, a change of −2.7%, and the furthest that an atom moved within the cell was 0.194 Å. The conventional cell is then a = 4.318, b = 8.235 and c = 20.159 Å, with α = 79.5°, β = 88.6° and γ = 79.8°.

The force constants come from moving each of the 19 atoms of the primitive cell by ±0.02 Å along three axes, in a supercell of 950 atoms. On a mesh of 20×10×4 wave vectors, which avoids Γ, the frequencies reach 6.13 THz and average 2.33 THz. The lowest is 0.06 THz, so none is imaginary.

The harmonic modes give the following.

| T (K) | Heat capacity at a fixed cell (J/(K mol of atoms)) | Vibrational entropy (J/(K mol of atoms)) |
| --- | --- | --- |
| 50 | 16.86 | 16.63 |
| 100 | 21.83 | 30.20 |
| 150 | 23.39 | 39.39 |
| 200 | 24.03 | 46.22 |
| 250 | 24.35 | 51.62 |
| 300 | 24.52 | 56.08 |
| 350 | 24.63 | 59.87 |
| 400 | 24.70 | 63.16 |
| 450 | 24.75 | 66.07 |
| 500 | 24.79 | 68.68 |
| 600 | 24.83 | 73.21 |
| 700 | 24.86 | 77.04 |
| 800 | 24.88 | 80.36 |
| 900 | 24.89 | 83.29 |
| 1000 | 24.90 | 85.91 |

As a test, six supercells were drawn from the harmonic phonons' own distribution of displacements, with zero-point motion. This is the rms force that the harmonic constants miss in them, as a share of the whole, at the first of 100, 300 and 600 K where it passes 40%. The test's supercell is smaller than the phonons', and has harmonic constants of its own. A large share need not shift an element's mean frequency much.

| T (K) | All atoms of S514 | Cu | Sr | I | Au | Hg |
| --- | --- | --- | --- | --- | --- | --- |
| 300 | 77% | 56% | 40% | 76% | 89% | 50% |

Polymorph S514's thermal expansion couldn't be calculated. To first order, warming to 300 K would strain it by 0.9% in the mean and 5.3% along one direction, and that theory is used only up to 1.7% and 3%. On the 20×10×4 mesh that gives the expansion, which can miss softer modes between its points, its lowest interpolated branch reaches 0.06 THz, and so soft a branch can make the strains from warming far too large. In S514 77% of the rms force at 300 K isn't harmonic, so its values at that temperature and above are rough. No separate long-range electric term is added to the phonons, so the splitting of longitudinal from transverse optical modes is missing at Γ and rough near it. Values above room temperature assume that the phase survives. The electrons' heat capacity is left out.
